# Adsorption by DFT for S1: RbYbAu3

Its self-consistent runs, the preliminary ones and those for corrections included. Energies and band edges depend on the cutoff and k-points, and different programs and functionals share no zero. A gap that is reported also takes in k-points off these meshes
| Program | Functional | Cutoff (eV) | Cell | Å³/atom | k-points | Energy (eV) | Band edges on its mesh (eV) | Pressure (GPa) | Largest force (eV/Å) |
| --- | --- | --- | --- | --- | --- | --- | --- | --- | --- |
| Our DFT code | r2scan+rvv10 | 500 | Rb2Yb2Au6 | 25.519 | 12 | −113127.57867 |  | −0.230 | 0.0246 |
| Our DFT code | r2scan+rvv10 | 500 | Rb2Yb2Au6 | 25.342 | 36 | −113127.60247 |  | −0.014 | 0.0093 |
| Our DFT code | r2scan+rvv10 | 500 | Rb2Yb2Au6 | 25.342 | 80 | −113127.60184 |  | −0.007 | 0.0286 |
| Our DFT code | r2scan+rvv10 | 500 | Rb2Au6Yb2 | 65.716 | 20 | −113126.62234 |  | −0.584 | 0.0122 |
| Our DFT code | r2scan+rvv10 | 500 | Rb4Au12Yb4O1 | 62.587 | 5 | −226820.04381 |  | −0.550 | 0.2628 |
| Our DFT code | r2scan+rvv10 | 500 | Rb4Au12Yb4O1 | 62.587 | 4 | −226819.78293 |  | −0.612 | 0.1756 |
| Our DFT code | r2scan+rvv10 | 500 | Rb4Au12Yb4O1 | 62.587 | 5 | −226819.80855 |  | −0.533 | 0.2595 |
| Our DFT code | r2scan+rvv10 | 500 | Rb4Au12Yb4O1 | 62.587 | 4 | −226819.68342 |  | −0.583 | 0.2369 |
| Our DFT code | r2scan+rvv10 | 500 | Rb4Au12Yb4O1 | 62.587 | 4 | −226819.42563 |  | −0.723 | 0.3195 |
| Our DFT code | r2scan+rvv10 | 500 | Rb4Au12Yb4O1 | 62.587 | 10 | −226820.07190 |  | −0.509 | 0.1896 |
| Our DFT code | r2scan+rvv10 | 500 | Rb4Au12Yb4O1 | 62.587 | 10 | −226820.59009 |  | −0.103 | 0.9806 |
| Our DFT code | r2scan+rvv10 | 500 | Rb4Au12Yb4O1 | 62.587 | 20 | −226820.04790 |  | −0.499 | 0.2010 |
| Our DFT code | r2scan+rvv10 | 500 | Rb4Au12Yb4 | 65.716 | 13 | −226253.23129 |  | −0.568 | 0.0220 |
| Our DFT code | r2scan+rvv10 | 500 | Rb4Au12Yb4O1H1 | 59.742 | 5 | −226837.82232 |  | −0.545 | 0.1649 |
| Our DFT code | r2scan+rvv10 | 500 | Rb4Au12Yb4O1H1 | 59.742 | 10 | −226837.85171 |  | −0.568 | 0.1205 |
| Our DFT code | r2scan+rvv10 | 500 | Rb4Au12Yb4O1H1 | 59.742 | 20 | −226837.84638 |  | −0.555 | 0.1271 |
| Our DFT code | r2scan+rvv10 | 500 | Rb4Au12Yb4 | 65.716 | 10 | −226253.22356 |  | −0.591 | 0.0239 |
| Our DFT code | r2scan+rvv10 | 500 | Rb4Au12Yb4 | 65.716 | 7 | −226253.22369 |  | −0.588 | 0.0236 |
| Our DFT code | r2scan+rvv10 | 500 | O1H2 | 650.000 | 1 | −599.93122 | −7.5152 −0.2824 | −0.000 | 0.0027 |
| Our DFT code | r2scan+rvv10 | 500 | H2 | 975.000 | 1 | −31.80139 | −10.7587 0.1264 | 0.000 | 0.0089 |
